# The study of a defect in HSE06 for F1-176: Cs5K5Rb6Tl5Au6Cl18F9

Its self-consistent runs, the preliminary ones and those for corrections included. Energies and band edges depend on the cutoff and k-points, and different programs and functionals share no zero. A gap that is reported also takes in k-points off these meshes
| Program | Functional | Cutoff (eV) | Cell | Å³/atom | k-points | Energy (eV) | Band edges on its mesh (eV) | Pressure (GPa) | Largest force (eV/Å) |
| --- | --- | --- | --- | --- | --- | --- | --- | --- | --- |
| Our DFT code | r2scan+rvv10 | 500 | Cs5Rb6K5Tl5Au6Cl18F9 | 28.748 | 6 | −218873.53123 | 3.1898 6.5430 | −0.059 | 0.0407 |
| Our DFT code | r2scan+rvv10 | 500 | Cs5Rb6K5Tl5Au6Cl18F9 | 28.675 | 6 | −218873.53471 | 3.2249 6.5594 | −0.000 | 0.0048 |
| Our DFT code | r2scan+rvv10 | 500 | Cs5Rb6K5Tl5Au6Cl18F9 | 28.675 | 19 | −218873.53480 | 3.2261 6.5545 | 0.000 | 0.0047 |
| Our DFT code | r2scan (the frozen core as stored) | 500 | Cs5Rb6K5Tl5Au6Cl18F9 | 28.675 | 6 | −218947.44594 | 3.2389 6.6065 | 0.774 | 0.0189 |
| Our DFT code | r2scan (the frozen core as stored) | 500 | Cs5Rb6K5Tl5Au6Cl18F9 | 28.675 | 19 | −218947.44603 | 3.2404 6.6016 | 0.774 | 0.0189 |
| Our DFT code | r2scan (the frozen core as stored) | 500 | Cs5Rb6K5Tl5Au6Cl18F9 | 28.675 | 19 | −218947.44603 | 3.2404 6.6016 |  |  |
| Our DFT code | hse06 (the frozen core as stored) | 500 | Cs5Rb6K5Tl5Au6Cl18F9 | 28.675 | 3 | −218622.73952 | 2.8624 6.8347 |  |  |
| Our DFT code | r2scan (the frozen core as stored) | 500 | Cs5Rb6K5Tl5Au6Cl18F9 | 28.675 | 10 | −218947.44600 | 3.2454 6.6244 | 0.774 | 0.0189 |
| VASP | r2scan | 420 | Cs5Rb6K5Tl5Au6Cl18F9 | 28.675 | 10 | −1042.18041 |  | 0.421 | 0.1620 |
| VASP | r2scan+rvv10 | 420 | Cs5Rb6K5Tl5Au6Cl18F9 | 28.675 | 10 | −1027.47330 |  | −0.283 | 0.1591 |
| Our DFT code | r2scan | 500 | Cs5Rb6K5Tl5Au6Cl18F9 | 28.675 | 6 | −218947.49972 | 3.2412 6.6096 | 0.784 | 0.0187 |
| Our DFT code | r2scan | 500 | Cs5Rb6K5Tl5Au6Cl18F9 | 28.675 | 19 | −218947.49981 | 3.2426 6.6048 | 0.784 | 0.0187 |
| Our DFT code | r2scan | 500 | Cs5Rb6K5Tl5Au6Cl18F9 | 28.675 | 6 | −218947.49972 | 3.2412 6.6096 |  |  |

Its other runs
| Program | Run | Functional | Cutoff or basis | Atoms | k-mesh | Charge | Energy (eV) | Levels round the gap (eV) |
| --- | --- | --- | --- | --- | --- | --- | --- | --- |
| VASP | supercell | pbesol | 420 eV | 54 | one point |  | −192.50825 | −0.777 −0.696 2.297 2.541 |
| VASP | supercell | pbesol | 420 eV | 54 | one point | -1 | −190.45842 | 1.595 1.652 2.184 2.464 |
| VASP | supercell | pbesol | 420 eV | 54 | one point | -1 | −191.44343 | 0.512 0.544 2.335 2.701 |
| VASP | supercell | pbesol | 420 eV | 54 | one point | -1 | −191.32962 | 0.703 0.793 2.269 2.455 |
| VASP | supercell | pbesol | 420 eV | 54 | one point | +1 | −191.60025 | −0.617 −0.599 0.209 2.123 |
| VASP | supercell | pbesol | 420 eV | 54 | one point | +1 | −191.82270 | −0.591 −0.325 0.565 2.415 |
| VASP | supercell | pbesol | 420 eV | 54 | one point | +1 | −191.15897 | −0.698 −0.513 1.395 2.351 |
| VASP | supercell | pbesol | 420 eV | 54 | one point | -1 | −191.23859 | 0.476 0.500 2.353 2.627 |
| VASP | supercell | pbesol | 420 eV | 54 | one point |  | −191.67741 | −0.771 −0.675 2.380 2.503; −0.629 −0.555 −0.077 2.400 |
| VASP | supercell | pbesol | 420 eV | 54 | one point |  | −191.62012 | −0.496 −0.234 2.205 2.561; −0.305 −0.221 0.354 2.260 |
| VASP | supercell | pbesol | 420 eV | 54 | one point |  | −191.68838 | −0.788 −0.684 2.383 2.510; −0.595 −0.532 −0.025 2.401 |
| VASP | supercell | r2scan+rvv10 | 420 eV | 54 | one point |  | −1027.52621 | −0.882 −0.785 2.638 2.813 |
| VASP | supercell | r2scan+rvv10 | 420 eV | 54 | one point | -1 | −1025.93968 | 0.432 0.635 2.720 3.051 |
| VASP | supercell | r2scan+rvv10 | 420 eV | 54 | one point | +1 | −1026.23028 | −0.818 −0.695 0.562 2.468 |
| VASP | supercell | r2scan+rvv10 | 420 eV | 54 | one point |  | −1026.58714 | −0.874 −0.785 2.708 2.814; −0.774 −0.684 1.011 2.728 |
| VASP | supercell | pbesol | 420 eV | 54 | one point |  | −192.49932 | −0.777 −0.682 2.336 2.527 |
| VASP | supercell | hse06 | 420 eV | 54 | one point | +1 | −216.30728 | −1.288 −1.056 0.773 2.728 |
| VASP | supercell | hse06 | 420 eV | 54 | one point |  | −216.94804 | −1.260 −1.163 2.926 3.127 |
| VASP | supercell | hse06 | 420 eV | 54 | one point |  | −216.78462 | −1.260 −1.161 3.021 3.107; −1.215 −1.130 1.739 3.055 |
| VASP | supercell | hse06 | 420 eV | 54 | one point | -1 | −215.97792 | −0.115 0.262 3.018 3.398 |
